# Adsorption in HSE06 for F1-1: Zn4Cu5Si2

Its self-consistent runs, the preliminary ones and those for corrections included. Energies and band edges depend on the cutoff and k-points, and different programs and functionals share no zero. A gap that is reported also takes in k-points off these meshes
| Program | Functional | Cutoff (eV) | Cell | Å³/atom | k-points | Energy (eV) | Band edges on its mesh (eV) | Pressure (GPa) | Largest force (eV/Å) |
| --- | --- | --- | --- | --- | --- | --- | --- | --- | --- |
| Our DFT code | r2scan+rvv10 | 500 | Cu10Zn8Si4 | 12.663 | 14 | −95454.01461 |  | −0.129 | 0.0402 |
| Our DFT code | r2scan+rvv10 | 500 | Cu10Zn8Si4 | 12.665 | 48 | −95454.11230 |  | −0.000 | 0.0021 |
| Our DFT code | r2scan+rvv10 | 500 | Cu10Zn8Si4 | 12.665 | 99 | −95454.10231 |  | 0.001 | 0.0141 |
| Our DFT code | r2scan+rvv10 | 500 | Zn16Si8Cu20 | 30.441 | 12 | −190898.28714 |  | −1.670 | 0.0092 |
| Our DFT code | r2scan+rvv10 | 500 | Zn16Si8Cu20H1 | 29.765 | 6 | −190914.67407 |  | −1.529 | 0.1927 |
| Our DFT code | r2scan+rvv10 | 500 | Zn16Si8Cu20H1 | 29.765 | 6 | −190914.51580 |  | −1.546 | 0.1760 |
| Our DFT code | r2scan+rvv10 | 500 | Zn16Si8Cu20H1 | 29.765 | 6 | −190914.32370 |  | −1.715 | 0.3046 |
| Our DFT code | r2scan+rvv10 | 500 | Zn16Si8Cu20H1 | 29.765 | 6 | −190914.32838 |  | −1.659 | 0.1983 |
| Our DFT code | r2scan+rvv10 | 500 | Zn16Si8Cu20H1 | 29.765 | 6 | −190914.27349 |  | −1.505 | 0.2403 |
| Our DFT code | r2scan+rvv10 | 500 | Zn16Si8Cu20H1 | 29.765 | 6 | −190914.62012 |  | −1.547 | 0.1781 |
| Our DFT code | r2scan+rvv10 | 500 | Zn16Si8Cu20H1 | 29.765 | 6 | −190914.42877 |  | −1.549 | 0.1318 |
| Our DFT code | r2scan+rvv10 | 500 | Zn16Si8Cu20H1 | 29.765 | 15 | −190914.60851 |  | −1.563 | 0.1886 |
| Our DFT code | r2scan+rvv10 | 500 | Zn16Si8Cu20 | 30.441 | 15 | −190898.28772 |  | −1.677 | 0.0324 |
| Our DFT code | r2scan+rvv10 | 500 | Zn16Si8Cu20 | 30.441 | 6 | −190898.27647 |  | −1.651 | 0.0816 |
| Our DFT code | r2scan+rvv10 | 500 | Zn16Si8Cu20 | 30.441 | 6 | −190898.27251 |  | −1.648 | 0.0894 |
| Our DFT code | r2scan+rvv10 | 500 | H2 | 975.000 | 1 | −31.80139 | −10.7587 0.1264 | 0.000 | 0.0089 |
| Our DFT code | hse06+d4 | 420 | Zn16Si8Cu20 | 30.441 | 6 | −190686.75854 |  |  | 0.2845 |
| Our DFT code | hse06+d4 | 420 | Zn16Si8Cu20H1 | 29.765 | 6 | −190703.07072 |  |  | 0.3147 |
| Our DFT code | r2scan+rvv10 | 500 | Zn16Si8Cu20H1 | 29.765 | 6 | −190914.68847 |  |  | 0.1904 |
| Our DFT code | r2scan+rvv10 | 500 | Zn16Si8Cu20H1 | 29.765 | 15 | −190914.60851 |  |  | 0.1886 |
| Our DFT code | r2scan+rvv10 | 500 | Zn16Si8Cu20 | 30.441 | 6 | −190898.39557 |  |  | 0.0995 |
| Our DFT code | r2scan+rvv10 | 500 | Zn16Si8Cu20 | 30.441 | 15 | −190898.28772 |  |  | 0.0324 |
| Our DFT code | hse06+d4 | 420 | Zn16Si8Cu20H1 | 29.765 | 6 | −190702.90561 |  |  | 0.2711 |
| Our DFT code | r2scan+rvv10 | 500 | Zn16Si8Cu20H1 | 29.765 | 6 | −190914.52342 |  |  | 0.2098 |
| Our DFT code | r2scan+rvv10 | 500 | Zn16Si8Cu20H1 | 29.765 | 15 | −190914.43872 |  |  | 0.1513 |
| Our DFT code | hse06+d4 | 420 | H2 | 975.000 | 1 | −31.79663 | −11.5705 −0.0797 |  | 0.1289 |

Further known sources of error: the slab's atoms that were held still.
